# The study of a defect for F2-1: YScAl16Hg2O28

Its self-consistent runs, the preliminary ones and those for corrections included. Energies and band edges depend on the cutoff and k-points, and different programs and functionals share no zero. A gap that is reported also takes in k-points off these meshes
| Program | Functional | Cutoff (eV) | Cell | Å³/atom | k-points | Energy (eV) | Band edges on its mesh (eV) | Pressure (GPa) | Largest force (eV/Å) |
| --- | --- | --- | --- | --- | --- | --- | --- | --- | --- |
| Our DFT code | r2scan+rvv10 | 500 | Y1Hg2Sc1Al16O28 | 10.428 | 14 | −58275.98541 | 7.6039 10.6921 | 0.241 | 0.0354 |
| Our DFT code | r2scan+rvv10 | 500 | Y1Hg2Sc1Al16O28 | 10.439 | 14 | −58275.98653 | 7.5937 10.6491 | −0.003 | 0.0066 |
| Our DFT code | r2scan+rvv10 | 500 | Y1Hg2Sc1Al16O28 | 10.439 | 38 | −58275.98653 | 7.6028 10.5380 | −0.003 | 0.0064 |
| Our DFT code | r2scan (the frozen core as stored) | 500 | Y1Hg2Sc1Al16O28 | 10.439 | 14 | −58298.65036 | 7.6017 10.6741 | 0.699 | 0.0631 |
| Our DFT code | r2scan (the frozen core as stored) | 500 | Y1Hg2Sc1Al16O28 | 10.439 | 38 | −58298.65035 | 7.6109 10.5639 | 0.700 | 0.0631 |
| Our DFT code | r2scan (the frozen core as stored) | 500 | Y1Hg2Sc1Al16O28 | 10.439 | 38 | −58298.65035 | 7.6109 10.5639 |  |  |
| Our DFT code | hse06 (the frozen core as stored) | 500 | Y1Hg2Sc1Al16O28 | 10.439 | 7 | −58178.68620 | 7.0187 10.7722 |  |  |
| Our DFT code | r2scan (the frozen core as stored) | 500 | Y1Hg2Sc1Al16O28 | 10.439 | 22 | −58298.65032 | 7.6242 10.4997 | 0.700 | 0.0631 |
| VASP | r2scan | 420 | Y1Hg2Sc1Al16O28 | 10.439 | 22 | −555.96515 |  | −1.622 | 0.2229 |
| VASP | r2scan+rvv10 | 420 | Y1Hg2Sc1Al16O28 | 10.439 | 22 | −548.97003 |  | −2.660 | 0.2376 |
| Our DFT code | r2scan | 500 | Y1Hg2Sc1Al16O28 | 10.439 | 14 | −58298.63230 | 7.6107 10.6834 | 1.089 | 0.0345 |
| Our DFT code | r2scan | 500 | Y1Hg2Sc1Al16O28 | 10.439 | 38 | −58298.63229 | 7.6199 10.5731 | 1.089 | 0.0345 |
| Our DFT code | r2scan | 500 | Y1Hg2Sc1Al16O28 | 10.439 | 14 | −58298.63230 | 7.6107 10.6834 |  |  |
| Our DFT code | r2scan | 500 | Y1Hg2Sc1Al16O28 | 10.439 | 19 | −58298.63231 | 7.6107 10.5732 |  |  |
| VASP | r2scan+rvv10 | 420 | Al1 | 15.904 | 120 | −6.67245 |  | −0.493 | 0.0000 |
| VASP | r2scan+rvv10 | 420 | Hg1 | 26.759 | 231 | −49.05232 |  | −0.765 | 0.0000 |
| VASP | r2scan+rvv10 | 420 | Sc2 | 24.910 | 100 | −22.16573 |  | −0.393 | 0.0000 |
| VASP | r2scan+rvv10 | 420 | Y2 | 33.466 | 80 | −40.07791 |  | −0.453 | 0.0000 |
| Our DFT code | r2scan+rvv10 (spin) | 500 | Al4O6 | 8.514 | 17 | −5587.45720 | 7.3149 14.3752 | −1.655 | 0.0150 |
| Our DFT code | r2scan+rvv10 | 500 | Al4O6 | 8.462 | 13 | −5587.45990 | 7.3978 14.5325 | −0.080 | 0.0134 |
| Our DFT code | r2scan+rvv10 | 500 | Al4O6 | 8.462 | 55 | −5587.46000 | 7.3978 14.5325 | −0.079 | 0.0134 |
| Our DFT code | r2scan+rvv10 (spin) | 500 | Hg4O4 | 16.745 | 20 | −57564.62971 | 9.7806 11.4703 | −2.046 | 0.0794 |
| Our DFT code | r2scan+rvv10 | 500 | Hg4O4 | 16.020 | 16 | −57564.67116 | 10.6631 12.1802 | 0.017 | 0.0030 |
| Our DFT code | r2scan+rvv10 | 500 | Hg4O4 | 16.021 | 16 | −57564.67117 | 10.6610 12.1772 | −0.005 | 0.0015 |
| Our DFT code | r2scan+rvv10 | 500 | Hg4O4 | 16.021 | 60 | −57564.67091 | 10.6192 12.1773 | −0.003 | 0.0018 |
| Our DFT code | r2scan+rvv10 (spin) | 500 | Sc6Al2O12 | 11.014 | 12 | −20782.46986 | 7.7805 12.7772 | −1.699 | 0.0975 |
| Our DFT code | r2scan+rvv10 | 500 | Sc6Al2O12 | 10.918 | 8 | −20782.48267 | 7.9258 12.9077 | −0.037 | 0.0224 |
| Our DFT code | r2scan+rvv10 | 500 | Sc6Al2O12 | 10.918 | 35 | −20782.48274 | 7.9095 12.9077 | −0.036 | 0.0224 |
| Our DFT code | r2scan+rvv10 (spin) | 500 | Y12Al20O48 | 10.815 | 4 | −84540.44874 | 7.4714 12.5425 | −1.003 | 0.0316 |
| Our DFT code | r2scan+rvv10 | 500 | Y12Al20O48 | 10.753 | 3 | −84540.46360 | 7.5476 12.6108 | 0.107 | 0.0100 |
| Our DFT code | r2scan+rvv10 | 500 | Y12Al20O48 | 10.753 | 8 | −84540.46481 | 7.5476 12.6108 | 0.108 | 0.0101 |

Its other runs
| Program | Run | Functional | Cutoff or basis | Atoms | k-mesh | Charge | Energy (eV) | Levels round the gap (eV) |
| --- | --- | --- | --- | --- | --- | --- | --- | --- |
| VASP | supercell | pbesol | 300 eV | 96 | one point |  | −728.16743 | 4.981 5.021 7.813 7.853 |
| VASP | supercell | pbesol | 300 eV | 97 | one point | -2 | −721.56359 | 5.109 5.519 7.763 8.348 |
| VASP | supercell | pbesol | 300 eV | 97 | one point | -2 | −721.30392 | 5.099 5.353 7.661 8.321 |
| VASP | supercell | pbesol | 300 eV | 97 | one point |  | −733.43169 | 4.904 5.197 7.150 8.262 |
| VASP | supercell | pbesol | 300 eV | 97 | one point |  | −734.02721 | 4.785 5.116 7.590 8.262 |
| VASP | supercell | pbesol | 300 eV | 97 | one point |  | −732.65174 | 5.086 5.157 7.572 8.083 |
| VASP | supercell | pbesol | 300 eV | 97 | one point |  | −732.58812 | 5.027 5.135 7.355 7.906 |
| VASP | supercell | pbesol | 300 eV | 97 | one point |  | −732.65084 | 5.090 5.146 7.554 8.089 |
| VASP | supercell | pbesol | 300 eV | 97 | one point | -1 | −727.13354 | 5.030 5.256 7.727 8.258; 4.944 5.109 5.631 7.776 |
| VASP | supercell | pbesol | 300 eV | 97 | one point | -1 | −726.72909 | 5.014 7.220 8.378 8.622; 4.726 5.071 7.370 8.479 |
| VASP | supercell | r2scan+rvv10 | 420 eV | 96 | one point |  | −1097.98931 | 4.431 4.462 7.652 7.686 |
| VASP | supercell | r2scan+rvv10 | 420 eV | 97 | one point | -2 | −1092.84628 | 4.569 5.038 7.585 8.134 |
| VASP | supercell | r2scan+rvv10 | 420 eV | 97 | one point |  | −1104.46550 | 4.183 4.535 7.393 8.063 |
| VASP | supercell | r2scan+rvv10 | 420 eV | 97 | one point | -1 | −1098.08623 | 4.446 4.619 7.527 8.052; 4.410 4.552 5.714 7.586 |
| VASP | supercell | pbesol | 300 eV | 96 | one point |  | −728.15836 | 4.934 5.067 7.569 7.969 |
| VASP | supercell | r2scan+rvv10 | 420 eV | 97 | one point | -2 | −1092.09642 | 5.087 6.268 7.745 8.254 |
